# A pull to the peak of the stress for S107: NaFeCuO2

Its self-consistent runs, the preliminary ones and those for corrections included. Energies and band edges depend on the program, functional, cutoff and k-points
| Program | Functional | Cutoff (eV) | Cell | Å³/atom | k-points | Energy (eV) | Pressure (GPa) | Largest force (eV/Å) |
| --- | --- | --- | --- | --- | --- | --- | --- | --- |
| Our DFT code | r2scan+rvv10 (spin) | 500 | Na12Cu12Fe12O24 | 11.662 | 14 | −164890.77391 | 0.064 | 0.3294 |
| Our DFT code | r2scan+rvv10 (spin) | 500 | Na12Cu12Fe12O24 | 11.683 | 24 | −164890.78862 | 0.001 | 0.0096 |
| Our DFT code | r2scan+rvv10 (spin) | 500 | Na12Cu12Fe12O24 | 11.683 | 48 | −164890.77991 | −0.002 | 0.0333 |
| Our DFT code | r2scan+rvv10 (spin) | 500 | Na12Cu12Fe12O24 | 11.734 | 40 | −164890.75717 | −0.263 | 0.0019 |
| Our DFT code | r2scan+rvv10 (spin) | 500 | Na12Cu12Fe12O24 | 11.864 | 40 | −164890.72298 | −1.368 | 0.0010 |
| Our DFT code | r2scan+rvv10 (spin) | 500 | Na12Cu12Fe12O24 | 11.838 | 40 | −164890.72966 | −1.101 | 0.0007 |
| Our DFT code | r2scan+rvv10 (spin) | 500 | Na12Cu12Fe12O24 | 11.733 | 40 | −164890.75983 | −0.260 | 0.0008 |
| Our DFT code | r2scan+rvv10 (spin) | 500 | Na12Cu12Fe12O24 | 11.748 | 40 | −164890.76219 | −0.387 | 0.0019 |
| Our DFT code | r2scan+rvv10 (spin) | 500 | Na12Cu12Fe12O24 | 11.934 | 40 | −164890.41244 | −1.271 | 0.0013 |
| Our DFT code | r2scan+rvv10 (spin) | 500 | Na12Cu12Fe12O24 | 11.948 | 40 | −164890.41290 | −1.379 | 0.0013 |
| Our DFT code | r2scan+rvv10 (spin) | 500 | Na12Cu12Fe12O24 | 12.198 | 40 | −164889.45785 | −2.060 | 0.0079 |
| Our DFT code | r2scan+rvv10 (spin) | 500 | Na12Cu12Fe12O24 | 12.231 | 40 | −164889.46026 | −2.293 | 0.0086 |
| Our DFT code | r2scan+rvv10 (spin) | 500 | Na12Cu12Fe12O24 | 12.497 | 40 | −164888.18262 | −2.626 | 0.0074 |
| Our DFT code | r2scan+rvv10 (spin) | 500 | Na12Cu12Fe12O24 | 12.513 | 40 | −164888.18641 | −2.751 | 0.0065 |
| Our DFT code | r2scan+rvv10 (spin) | 500 | Na12Cu12Fe12O24 | 12.778 | 40 | −164888.41691 |  | 0.0725 |
| Our DFT code | r2scan+rvv10 (spin) | 500 | Na12Cu12Fe12O24 | 12.778 | 40 | −164888.42808 | −2.136 | 0.0061 |
| Our DFT code | r2scan+rvv10 (spin) | 500 | Na12Cu12Fe12O24 | 12.572 | 40 | −164888.84032 | −2.353 | 0.0074 |
| Our DFT code | r2scan+rvv10 (spin) | 500 | Na12Cu12Fe12O24 | 12.331 | 40 | −164889.44644 | −3.010 | 0.0079 |
| Our DFT code | r2scan+rvv10 (spin) | 500 | Na12Cu12Fe12O24 | 12.080 | 40 | −164889.85317 | −1.937 | 0.0039 |
| Our DFT code | r2scan+rvv10 (spin) | 500 | Na12Cu12Fe12O24 | 11.941 | 40 | −164889.92604 | −1.095 | 0.0073 |
| Our DFT code | r2scan+rvv10 (spin) | 500 | Na12Cu12Fe12O24 | 11.964 | 40 | −164889.92905 | −1.225 | 0.0070 |
| Our DFT code | r2scan+rvv10 (spin) | 500 | Na12Cu12Fe12O24 | 12.374 | 40 | −164888.84868 | −2.573 | 0.0041 |
| Our DFT code | r2scan+rvv10 (spin) | 500 | Na12Cu12Fe12O24 | 12.648 | 40 | −164888.46278 | −3.992 | 0.0028 |
| Our DFT code | r2scan+rvv10 (spin) | 500 | Na12Cu12Fe12O24 | 12.449 | 40 | −164889.13527 | −3.323 | 0.0074 |
| Our DFT code | r2scan+rvv10 (spin) | 500 | Na12Cu12Fe12O24 | 12.227 | 40 | −164889.75581 | −2.568 | 0.0044 |
| Our DFT code | r2scan+rvv10 (spin) | 500 | Na12Cu12Fe12O24 | 12.019 | 40 | −164890.12071 | −1.645 | 0.0094 |
| Our DFT code | r2scan+rvv10 (spin) | 500 | Na12Cu12Fe12O24 | 11.886 | 40 | −164890.16308 | −0.803 | 0.0067 |
| Our DFT code | r2scan+rvv10 (spin) | 500 | Na12Cu12Fe12O24 | 11.898 | 40 | −164890.16242 | −0.917 | 0.0114 |
| Our DFT code | r2scan+rvv10 (spin) | 500 | Na12Cu12Fe12O24 | 11.891 | 40 | −164890.16330 | −0.823 | 0.0088 |
| Our DFT code | r2scan+rvv10 (spin) | 500 | Na12Cu12Fe12O24 | 11.893 | 40 | −164890.16306 | −0.850 | 0.0079 |
| Our DFT code | r2scan+rvv10 (spin) | 500 | Na12Cu12Fe12O24 | 12.444 | 40 | −164888.52196 | −2.677 | 0.0101 |
| Our DFT code | r2scan+rvv10 (spin) | 500 | Na12Cu12Fe12O24 | 12.581 | 40 | −164888.63938 | −3.879 | 0.0093 |
| Our DFT code | r2scan+rvv10 (spin) | 500 | Na12Cu12Fe12O24 | 12.390 | 40 | −164889.30224 | −3.186 | 0.0035 |
| Our DFT code | r2scan+rvv10 (spin) | 500 | Na12Cu12Fe12O24 | 12.173 | 40 | −164889.87171 | −2.310 | 0.0093 |
| Our DFT code | r2scan+rvv10 (spin) | 500 | Na12Cu12Fe12O24 | 11.981 | 40 | −164890.21532 | −1.410 | 0.0087 |
| Our DFT code | r2scan+rvv10 (spin) | 500 | Na12Cu12Fe12O24 | 11.867 | 40 | −164890.25135 | −0.691 | 0.0062 |
| Our DFT code | r2scan+rvv10 (spin) | 500 | Na12Cu12Fe12O24 | 11.871 | 40 | −164890.25113 | −0.726 | 0.0086 |
| Our DFT code | r2scan+rvv10 (spin) | 500 | Na12Cu12Fe12O24 | 11.866 | 40 | −164890.25152 | −0.663 | 0.0074 |
| Our DFT code | r2scan+rvv10 (spin) | 500 | Na12Cu12Fe12O24 | 11.868 | 40 | −164890.25138 | −0.690 | 0.0064 |
